# Excerpts of the DFT runs: CrGaS3O12

Calculated with VASP (r²SCAN+rVV10).

The nominal charges in CrGaS3O12 are Cr +3, Ga +3, S +6 and O -2.

VASP, the last line of OSZICAR for every state that had DFT:
polymorph F1, state F1-1, 34 atoms: 1 F= -.29826025E+03 E0= -.29826025E+03  d E =-.647085E-17  mag=     6.0000
    E0 / atoms = -298.26025 / 34 = -8.77236 eV
polymorph F1, state F1-SQS, 34 atoms: 1 F= -.29822311E+03 E0= -.29822311E+03  d E =-.907897E-80  mag=     6.0000
    E0 / atoms = -298.22311 / 34 = -8.77127 eV
polymorph F1, state F1-3, 34 atoms: 1 F= -.29822115E+03 E0= -.29822115E+03  d E =-.107284E-21  mag=     5.9997
    E0 / atoms = -298.22115 / 34 = -8.77121 eV
polymorph F1, state F1-4, 34 atoms: 1 F= -.29818923E+03 E0= -.29818923E+03  d E =-.441715E-30  mag=     6.0000
    E0 / atoms = -298.18923 / 34 = -8.77027 eV
polymorph S12, state S12, 34 atoms: 1 F= -.29717523E+03 E0= -.29717523E+03  d E =-.354677E-52  mag=     6.0000
    E0 / atoms = -297.17523 / 34 = -8.74045 eV

VASP's OSZICAR for state F1-1:
       N       E                     dE             d eps       ncg     rms          rms(c)
DAV:   1     0.493550328231E+04    0.49355E+04   -0.11416E+05 13800   0.196E+03
DAV:   2     0.558080471009E+03   -0.43774E+04   -0.41372E+04 16836   0.994E+02
DAV:   3    -0.324688636237E+03   -0.88277E+03   -0.83396E+03 23360   0.440E+02
DAV:   4    -0.408469341707E+03   -0.83781E+02   -0.82137E+02 25760   0.176E+02
DAV:   5    -0.412614576932E+03   -0.41452E+01   -0.38805E+01 24600   0.323E+01
DAV:   6    -0.413113860603E+03   -0.49928E+00   -0.47091E+00 25760   0.100E+01    0.497E+01
DAV:   7    -0.302852340349E+03    0.11026E+03   -0.11547E+02 24224   0.651E+01    0.279E+01
DAV:   8    -0.298528999557E+03    0.43233E+01   -0.18714E+01 25040   0.265E+01    0.188E+01
DAV:   9    -0.297637219960E+03    0.89178E+00   -0.91247E+00 24752   0.174E+01    0.109E+01
DAV:  10    -0.298156832556E+03   -0.51961E+00   -0.15245E+00 24632   0.108E+01    0.448E+00
DAV:  11    -0.298253174321E+03   -0.96342E-01   -0.21257E-01 23536   0.356E+00    0.147E+00
DAV:  12    -0.298259507970E+03   -0.63336E-02   -0.97570E-02 24888   0.357E+00    0.739E-01
DAV:  13    -0.298259646546E+03   -0.13858E-03   -0.13000E-02 24424   0.705E-01    0.505E-01
DAV:  14    -0.298260695582E+03   -0.10490E-02   -0.35686E-03 25112   0.576E-01    0.405E-01
DAV:  15    -0.298260606681E+03    0.88902E-04   -0.14872E-03 25136   0.287E-01    0.172E-01
DAV:  16    -0.298260600125E+03    0.65560E-05   -0.55582E-04 24632   0.155E-01    0.161E-01
DAV:  17    -0.298260500430E+03    0.99695E-04   -0.11732E-04 20536   0.455E-02    0.130E-01
DAV:  18    -0.298260380171E+03    0.12026E-03   -0.47214E-05 16888   0.475E-02    0.691E-02
DAV:  19    -0.298260254301E+03    0.12587E-03   -0.44032E-05 15400   0.499E-02    0.879E-03
DAV:  20    -0.298260254734E+03   -0.43373E-06   -0.88047E-06 11688   0.396E-02
   1 F= -.29826025E+03 E0= -.29826025E+03  d E =-.647085E-17  mag=     6.0000

VASP's OUTCAR for state F1-1, positions and forces, with the atoms in the order O O O O O O O O O O O O O O O O O O O O O O O O S S S S S S Cr Cr Ga Ga:
 POSITION                                       TOTAL-FORCE (eV/Angst)
 -----------------------------------------------------------------------------------
     -4.78802      0.87604      3.10585         0.000514      0.005603      0.016963
      1.63534     -4.58456      3.10585        -0.005110     -0.002356      0.016963
     -0.87312     -3.26436      3.10585         0.004596     -0.003247      0.016963
     -4.22216     -0.71982      1.45739         0.024362     -0.012782     -0.009092
     -2.53810     -2.95647      1.45739        -0.023251     -0.014707     -0.009092
      2.73447     -3.29659      1.45739        -0.001111      0.027489     -0.009092
      1.01290     -3.48621      5.36469         0.007650     -0.013619      0.001042
     -1.51310     -4.35258      5.36469         0.007970      0.013435      0.001042
     -3.52559      0.86590      5.36469        -0.015620      0.000184      0.001042
      0.19518     -1.59526      6.53098        -0.017354     -0.000400      0.010371
     -1.47912      0.62860      6.53098         0.008331      0.015229      0.010371
      1.28394      0.96666      6.53098         0.009023     -0.014829      0.010371
     -1.01290     -1.16238      1.95089        -0.007650      0.013619     -0.001042
      1.51310     -0.29601      1.95089        -0.007970     -0.013435     -0.001042
      3.52559     -5.51449      1.95089         0.015620     -0.000184     -0.001042
      1.47912     -5.27719      0.78459        -0.008331     -0.015229     -0.010371
     -1.28394     -5.61525      0.78459        -0.009023      0.014829     -0.010371
     -0.19518     -3.05333      0.78459         0.017354      0.000400     -0.010371
     -1.63534     -0.06403      4.20972         0.005110      0.002356     -0.016963
      0.87312     -1.38423      4.20972        -0.004596      0.003247     -0.016963
      4.78802     -5.52463      4.20972        -0.000514     -0.005603     -0.016963
      4.22216     -3.92876      5.85818        -0.024362      0.012782      0.009092
      2.53810     -1.69212      5.85818         0.023251      0.014707      0.009092
     -2.73447     -1.35200      5.85818         0.001111     -0.027489      0.009092
      5.20693     -4.95445      5.49550         0.007273     -0.006148     -0.000535
     -2.33858      0.01368      5.49550         0.001688      0.009373     -0.000535
      1.15745     -2.03211      5.49550        -0.008961     -0.003224     -0.000535
      2.33858     -4.66226      1.82007        -0.001688     -0.009373      0.000535
     -1.15745     -2.61648      1.82007         0.008961      0.003224      0.000535
     -5.20693      0.30586      1.82007        -0.007273      0.006148      0.000535
      4.02580     -2.32429      6.99491        -0.000000      0.000000      0.002790
     -4.02580     -2.32429      0.32067         0.000000     -0.000000     -0.002790
      0.00000     -0.00000      3.14843         0.000000     -0.000000     -0.002426
      0.00000     -4.64859      4.16714        -0.000000      0.000000      0.002426
 -----------------------------------------------------------------------------------
    total drift:                                0.000000      0.000000     -0.000000
